# A search for the first reaction for F1-1: CrGaS3O12

Its self-consistent runs, the preliminary ones and those for corrections included. Energies and band edges depend on the cutoff and k-points, and different programs and functionals share no zero
| Program | Functional | Cutoff (eV) | Cell | Å³/atom | k-points | Energy (eV) | Pressure (GPa) | Largest force (eV/Å) |
| --- | --- | --- | --- | --- | --- | --- | --- | --- |
| VASP | r2scan+rvv10 (spin) | 500 | S2O4 | 20.294 | 12 | −45.03893 |  | 0.1771 |
| VASP | r2scan+rvv10 | 600 | S2O4 | 16.910 | 12 | −45.15052 | −0.044 | 0.0152 |
| VASP | r2scan+rvv10 | 600 | S2O4 | 16.911 | 12 | −45.15011 | 0.001 | 0.0002 |
| VASP | r2scan+rvv10 | 600 | S2O4 | 16.911 | 42 | −45.15017 | −0.020 | 0.0004 |
| VASP | r2scan+rvv10 (spin) | 500 | Cr4S4O20 | 11.253 | 8 | −260.35743 |  | 0.3457 |
| VASP | r2scan+rvv10 (spin) | 600 | Cr4S4O20 | 10.891 | 8 | −260.70029 | 0.052 | 0.0203 |
| VASP | r2scan+rvv10 (spin) | 600 | Cr4S4O20 | 10.891 | 35 | −260.57648 | 0.121 | 0.0376 |
| VASP | r2scan+rvv10 | 500 | Cr4S4O20 | 10.891 | 16 | −255.51256 |  | 0.3279 |
| VASP | r2scan+rvv10 (spin) | 500 | Cr4S4O20 | 10.891 | 16 | −260.32650 |  | 0.1121 |
| VASP | r2scan+rvv10 (spin) | 500 | Cr4S4O20 | 10.891 | 16 | −259.05680 |  | 0.3895 |
| VASP | r2scan+rvv10 (spin) | 500 | Cr4S4O20 | 10.891 | 16 | −260.33361 |  | 0.1230 |
| VASP | r2scan+rvv10 (spin) | 500 | Cr4S4O20 | 10.891 | 16 | −259.04476 |  | 0.3866 |
| VASP | r2scan+rvv10 (spin) | 500 | Cr4S4O20 | 12.428 | 12 | −257.30930 |  | 2.2167 |
| VASP | r2scan+rvv10 (spin) | 500 | Cr4S4O20 | 12.428 | 12 | −255.87574 |  | 2.1833 |
| VASP | r2scan+rvv10 (spin) | 500 | Cr4S4O20 | 12.428 | 12 | −257.30831 |  | 2.2150 |
| VASP | r2scan+rvv10 (spin) | 600 | Cr4S4O20 | 10.891 | 20 | −260.56756 | 0.115 | 0.0754 |
| VASP | r2scan+rvv10 (spin) | 500 | Pt2S2 | 18.652 | 15 | −119.86767 |  | 0.0000 |
| VASP | r2scan+rvv10 | 600 | Pt2S2 | 18.459 | 15 | −119.88481 | 0.136 | 0.0000 |
| VASP | r2scan+rvv10 | 600 | Pt2S2 | 18.459 | 42 | −119.89360 | 0.064 | 0.0000 |
| VASP | r2scan+rvv10 | 600 | Pt2S2 | 18.459 | 40 | −119.89393 | 0.061 | 0.0000 |
| VASP | r2scan+rvv10 (spin) | 500 | Cr1Pt1O2 | 11.250 | 14 | −85.82101 |  | 0.0115 |
| VASP | r2scan+rvv10 (spin) | 600 | Cr1Pt1O2 | 11.104 | 28 | −85.85116 | 0.117 | 0.0134 |
| VASP | r2scan+rvv10 | 500 | Cr1Pt1O2 | 11.104 | 49 | −83.78691 |  | 0.4626 |
| VASP | r2scan+rvv10 (spin) | 500 | Cr1Pt1O2 | 11.104 | 49 | −85.84460 |  | 0.0268 |
| VASP | r2scan+rvv10 (spin) | 500 | Cr1Pt1O2 | 11.104 | 49 | −85.84460 |  | 0.0246 |
| VASP | r2scan+rvv10 (spin) | 500 | Cr2Pt2O4 | 11.104 | 67 | −171.74428 |  | 0.2099 |
| VASP | r2scan+rvv10 (spin) | 500 | Cr2Pt2O4 | 11.104 | 67 | −171.74427 |  | 0.2111 |
| VASP | r2scan+rvv10 (spin) | 500 | Cr2Pt2O4 | 11.104 | 24 | −171.73212 |  | 0.0038 |
| VASP | r2scan+rvv10 (spin) | 500 | Cr1Pt1O2 | 11.104 | 48 | −85.86139 |  | 0.0349 |
| VASP | r2scan+rvv10 (spin) | 500 | Cr2Pt2O4 | 11.104 | 57 | −171.79042 |  | 0.2215 |
| VASP | r2scan+rvv10 (spin) | 600 | Cr2Pt2O4 | 10.969 | 36 | −171.86570 | 0.193 | 0.0076 |
| VASP | r2scan+rvv10 (spin) | 600 | Cr2Pt2O4 | 10.980 | 33 | −171.84575 | −0.024 | 0.0013 |
| VASP | r2scan+rvv10 (spin) | 600 | Cr2Pt2O4 | 10.969 | 422 | −171.87191 | 0.247 | 0.0211 |
| VASP | r2scan+rvv10 (spin) | 600 | Cr2Pt2O4 | 10.980 | 436 | −171.87270 | 0.162 | 0.0366 |
| VASP | r2scan+rvv10 (spin) | 500 | O8Pt2S2 | 13.877 | 9 | −175.86005 |  | 0.0492 |
| VASP | r2scan+rvv10 | 600 | O8Pt2S2 | 13.089 | 6 | −175.96290 | 0.034 | 0.0079 |
| VASP | r2scan+rvv10 | 600 | O8Pt2S2 | 13.089 | 28 | −175.96321 | 0.009 | 0.0077 |
| VASP | r2scan+rvv10 (spin) | 500 | Ga1Pt8 | 15.180 | 9 | −421.29880 |  | 0.0827 |
| VASP | r2scan+rvv10 | 600 | Ga1Pt8 | 14.978 | 15 | −421.37117 | 0.207 | 0.0124 |
| VASP | r2scan+rvv10 (spin) | 500 | Ga1Pt8 | 14.978 | 29 | −421.27548 |  | 0.1358 |
| VASP | r2scan+rvv10 | 500 | Ga1Pt8 | 14.978 | 29 | −421.27548 |  | 0.1334 |
| VASP | r2scan+rvv10 | 600 | Ga1Pt8 | 14.978 | 42 | −421.31176 | 0.100 | 0.1336 |
| VASP | r2scan+rvv10 | 600 | Ga1Pt8 | 14.986 | 42 | −421.32246 | −0.071 | 0.0042 |
| VASP | r2scan+rvv10 (spin) | 500 | Pt6O8 | 12.548 | 6 | −360.60448 |  | 0.0000 |
| VASP | r2scan+rvv10 (spin) | 600 | Pt6O8 | 12.405 | 8 | −360.89674 | 0.152 | 0.0000 |
| VASP | r2scan+rvv10 (spin) | 600 | Pt6O8 | 12.405 | 8 | −360.89674 | 0.155 | 0.0000 |
| VASP | r2scan+rvv10 (spin) | 500 | Pt6O8 | 12.405 | 10 | −360.72692 |  | 0.0000 |
| VASP | r2scan+rvv10 | 500 | Pt6O8 | 12.405 | 10 | −360.72693 |  | 0.0000 |
| VASP | r2scan+rvv10 (spin) | 500 | Pt6O8 | 12.405 | 19 | −360.72693 |  | 0.0001 |
| VASP | r2scan+rvv10 (spin) | 500 | Pt6O8 | 12.405 | 18 | −360.72683 |  | 0.0005 |
| VASP | r2scan+rvv10 | 600 | Pt6O8 | 12.405 | 19 | −360.83041 | 0.403 | 0.0000 |
